# The gap against temperature: CsNa5O3, polymorph S3

The DFT runs are in VASP (r²SCAN+rVV10).

The nominal charges in CsNa5O3 are Cs +1, Na +1 and O -2.

Shift of the gap of polymorph S3 from its static value, by frozen thermal displacements in a supercell of 126 atoms (r²SCAN+rVV10; gap at rest 1.917 eV)
Structure: S3 (P-1), 18 atoms
Phonons: PET-MAD, which is the potential meant below
| T (K) | In the supercell (meV) |
| --- | --- |
| 0 | −138 ± 93 |
| 300 | −211 ± 138 |
| 600 | −329 ± 212 |

Shifts in the supercell, with standard errors over 3 pairs of displacement patterns (meV)
| T (K) | Valence edge (levels averaged: 9) | Conduction edge (1) | Gap | Gap by wider groups of levels (48 and 1) |
| --- | --- | --- | --- | --- |
| 0 | +136 ± 21 | −2 ± 2 | −138 ± 22 | −56 ± 4 |
| 300 | +199 ± 28 | −12 ± 6 | −211 ± 31 | −97 ± 8 |
| 600 | +305 ± 37 | −24 ± 11 | −329 ± 42 | −163 ± 14 |

Derived from the shifts
| Quantity | Value | Error bar |
| --- | --- | --- |
| Slope of the whole shift from 300 to 600 K (meV/K) | −0.39 | ±0.25, from the supercell's part alone |

Sources of the supercell's error bar
| T (K) | Sampling (meV) | Choice of levels (meV) | Supercell's size, by the wider groups (meV) | Amplitudes (meV) | In quadrature (meV) | DFT's restoring work over the harmonic one |
| --- | --- | --- | --- | --- | --- | --- |
| 0 | 22.0 | 81.7 | 39.3 | 5.3 | 93.5 | 1.08 |
| 300 | 31.0 | 113.7 | 67.8 | 21.3 | 137.6 | 1.11 |
| 600 | 42.0 | 166.7 | 113.3 | 48.7 | 211.6 | 1.17 |

Limits
No bar covers the functional's error in the coupling. Self-trapping and spin–orbit coupling are left out. Each edge is followed at one wave vector, and another may pass it.
The valence edge lies among many close levels, so its outermost ones pick out whichever sites the displacements favour. Reversal doesn't cancel that, and it grows with the supercell. Its wider group moves by +54, +86 and +139 meV, which that edge's standard errors don't cover, and the error from the choice of levels is one-sided, towards a smaller shift.
The polar waves longer than the supercell are left out, and would narrow the gap further.
Thermal expansion is left out.

Wall time and hardware
Phonons by finite displacements in PET-MAD, supercells of 126 and 54 atoms: 72 s of wall time on 16 virtual x86-64 CPUs (AMD EPYC), loading included
VASP, r²SCAN+rVV10, self-consistent supercell of 126 atoms: 35 min of wall time in one run, on 60 virtual x86-64 CPUs of shared hosts
VASP, r²SCAN+rVV10, self-consistent supercell of 126 atoms: a median of 45 min of wall time each (23 to 68 over 18 runs, to the nearest minute), on 16 virtual x86-64 CPUs of shared hosts
VASP, r²SCAN+rVV10, self-consistent supercell of 54 atoms: a median of 2 min of wall time each (1 to 3 over 5 runs, to the nearest minute), on 60 virtual x86-64 CPUs of shared hosts
